# A shear to the peak of the stress for S52: Sc2Ti3Si3H30

Its self-consistent runs, the preliminary ones and those for corrections included. Energies and band edges depend on the cutoff and k-points, and different programs and functionals share no zero
| Program | Functional | Cutoff (eV) | Cell | Å³/atom | k-points | Energy (eV) | Pressure (GPa) | Largest force (eV/Å) |
| --- | --- | --- | --- | --- | --- | --- | --- | --- |
| Our DFT code | r2scan+rvv10 | 500 | Sc2Ti3Si3H30 | 11.440 | 50 | −14190.40182 | 0.000 | 0.0003 |
| Our DFT code | r2scan+rvv10 | 500 | Sc2Ti3Si3H30 | 11.433 | 46 | −14190.40915 | −0.004 | 0.0025 |
| Our DFT code | r2scan+rvv10 | 500 | Sc2Ti3Si3H30 | 11.431 | 110 | −14190.40989 | −0.006 | 0.0087 |
| Our DFT code | r2scan+rvv10 | 500 | Sc2Ti3Si3H30 | 11.431 | 82 | −14190.40807 | 0.024 | 0.0004 |
| Our DFT code | r2scan+rvv10 | 500 | Sc2Ti3Si3H30 | 11.546 | 82 | −14190.40426 | −0.255 | 0.0003 |
| Our DFT code | r2scan+rvv10 | 500 | Sc2Ti3Si3H30 | 11.546 | 82 | −14190.39830 | −0.327 | 0.0005 |
| Our DFT code | r2scan+rvv10 | 500 | Sc2Ti3Si3H30 | 11.546 | 82 | −14190.40765 | 0.004 | 0.0002 |
| Our DFT code | r2scan+rvv10 | 500 | Sc2Ti3Si3H30 | 11.431 | 82 | −14190.40390 | 0.025 | 0.0003 |
| Our DFT code | r2scan+rvv10 | 500 | Sc2Ti3Si3H30 | 11.431 | 82 | −14190.40794 | 0.023 | 0.0001 |
| Our DFT code | r2scan+rvv10 | 500 | Sc2Ti3Si3H30 | 11.464 | 82 | −14190.40851 | 0.001 | 0.0002 |
| Our DFT code | r2scan+rvv10 | 500 | Sc2Ti3Si3H30 | 11.460 | 82 | −14190.40854 | 0.001 | 0.0006 |
| Our DFT code | r2scan+rvv10 | 500 | Sc2Ti3Si3H30 | 11.546 | 82 | −14190.40174 | −0.064 | 0.0004 |
| Our DFT code | r2scan+rvv10 | 500 | Sc2Ti3Si3H30 | 11.491 | 82 | −14190.40281 | 0.033 | 0.0004 |
| Our DFT code | r2scan+rvv10 | 500 | Sc2Ti3Si3H30 | 11.561 | 82 | −14190.40426 | 0.009 | 0.0002 |
| Our DFT code | r2scan+rvv10 | 500 | Sc2Ti3Si3H30 | 11.589 | 82 | −14190.40446 | 0.000 | 0.0002 |
| Our DFT code | r2scan+rvv10 | 500 | Sc2Ti3Si3H30 | 11.594 | 82 | −14190.40444 | 0.000 | 0.0001 |
| Our DFT code | r2scan+rvv10 | 500 | Sc2Ti3Si3H30 | 11.489 | 82 | −14190.40754 | −0.021 | 0.0002 |
| Our DFT code | r2scan+rvv10 | 500 | Sc2Ti3Si3H30 | 11.468 | 82 | −14190.40737 | 0.007 | 0.0004 |
| Our DFT code | r2scan+rvv10 | 500 | Sc2Ti3Si3H30 | 11.485 | 82 | −14190.40753 | 0.002 | 0.0005 |
| Our DFT code | r2scan+rvv10 | 500 | Sc2Ti3Si3H30 | 11.511 | 82 | −14190.40599 | 0.006 | 0.0002 |
| Our DFT code | r2scan+rvv10 | 500 | Sc2Ti3Si3H30 | 11.534 | 82 | −14190.40607 | 0.001 | 0.0004 |
| Our DFT code | r2scan+rvv10 | 500 | Sc2Ti3Si3H30 | 11.582 | 82 | −14190.40445 | 0.002 | 0.0003 |
| Our DFT code | r2scan+rvv10 | 500 | Sc2Ti3Si3H30 | 11.597 | 82 | −14190.40444 | −0.000 | 0.0003 |
| Our DFT code | r2scan+rvv10 | 500 | Sc2Ti3Si3H30 | 11.660 | 82 | −14190.40315 | −0.002 | 0.0002 |
| Our DFT code | r2scan+rvv10 | 500 | Sc2Ti3Si3H30 | 11.629 | 82 | −14190.40319 | −0.001 | 0.0001 |
